# Thermal expansion and heat capacity: Ra2HoIn2I13, polymorph S18

The nominal charges in Ra2HoIn2I13 are Ra +2, Ho +3, In +3 and I -1.

The potential here is PET-MAD (pet-mad-s v1.6.0), an open one that learned r²SCAN and covers these elements. It has no spin–orbit coupling, and no bar covers that. Ra is given a mass of 226.03, and the heat and damage of radioactive decay are left out.

## Polymorph S18

The structure (P1, 36 atoms) was taken from DFT and relaxed again in PET-MAD, since phonons need a structure at rest in the forces that are used. Its volume went from 47.114 to 50.532 Å³ per atom, a change of 7.3%, and the furthest that an atom moved within the cell was 0.691 Å. The conventional cell is then a = 11.591, b = 12.026 and c = 14.436 Å, with α = 99.6°, β = 104.5° and γ = 105.4°.

The force constants come from moving each of the 36 atoms of the primitive cell by ±0.02 Å along three axes, in a supercell of 144 atoms whose shortest repeat is 18.8 Å. On a mesh of 8×8×6 wave vectors, which avoids Γ, the frequencies reach 6.33 THz and average 2.09 THz. The lowest is 0.04 THz, so none is imaginary.

The harmonic modes give the following.

| T (K) | Heat capacity at a fixed cell (J/(K mol of atoms)) | Vibrational entropy (J/(K mol of atoms)) |
| --- | --- | --- |
| 50 | 17.98 | 18.11 |
| 100 | 22.36 | 32.25 |
| 150 | 23.66 | 41.61 |
| 200 | 24.19 | 48.50 |
| 250 | 24.44 | 53.92 |
| 300 | 24.59 | 58.39 |
| 350 | 24.68 | 62.19 |
| 400 | 24.73 | 65.49 |
| 450 | 24.77 | 68.40 |
| 500 | 24.80 | 71.02 |
| 600 | 24.84 | 75.54 |
| 700 | 24.86 | 79.37 |
| 800 | 24.88 | 82.69 |
| 900 | 24.89 | 85.62 |
| 1000 | 24.89 | 88.25 |

As a test, six supercells were drawn from the harmonic phonons' own distribution of displacements, with zero-point motion. This is the rms force that the harmonic constants miss in them, as a share of the whole, at the first of 100, 300 and 600 K where it passes 40%. A large share need not shift an element's mean frequency much.

| T (K) | All atoms of S18 | In | I | Ho | Ra |
| --- | --- | --- | --- | --- | --- |
| 300 | 40% | 37% | 40% | 35% | 48% |
| 600 | 55% | 48% | 56% | 45% | 62% |

Polymorph S18's thermal expansion couldn't be calculated. To first order, warming to 300 K would strain it by 0.0% in the mean and 4.6% along one direction, and that theory is used only up to 1.7% and 3%. On the 8×8×6 mesh that gives the expansion, which can miss softer modes between its points, its lowest interpolated branch reaches 0.04 THz, and so soft a branch can make the strains from warming far too large. For these phonons DFT's structure of S18 was relaxed afresh in PET-MAD, which changed it by 7.3% in volume and up to 0.69 Å in an atom's place. The phonons are those of the result, which can differ from the search's structure too. In S18 55% of the rms force at 600 K isn't harmonic, so its values at that temperature and above are rough. For Ra in S18 48% of the rms force isn't harmonic at 300 K, so that element's motion is rough from there. No separate long-range electric term is added to the phonons, so the splitting of longitudinal from transverse optical modes is missing at Γ and rough near it. Values above room temperature assume that the phase survives.


Relaxed in PET-MAD, S18 has the same structure as F1, with no atom over 0.01 Å from its counterpart. So these values are that one
  structure's, and can't tell those polymorphs apart.